# The removal of one atom for S1: Zn3Ag2As2O9

Its self-consistent runs, the preliminary ones and those for corrections included. Energies and band edges depend on the cutoff and k-points, and different programs and functionals share no zero
| Program | Functional | Cutoff (eV) | Cell | Å³/atom | k-points | Energy (eV) | Pressure (GPa) | Largest force (eV/Å) |
| --- | --- | --- | --- | --- | --- | --- | --- | --- |
| VASP | r2scan+rvv10 | 600 | Ag1Zn3As2O9 | 14.033 | 10 | −143.51830 | −8.806 | 1.3564 |
| VASP | r2scan+rvv10 (spin) | 600 | Ag1Zn3As2O9 | 14.033 | 10 | −143.73793 | −8.933 | 1.3506 |
| VASP | r2scan+rvv10 (spin) | 600 | Ag1Zn3As2O9 | 14.033 | 10 | −143.73793 | −8.917 | 1.3507 |
| VASP | r2scan+rvv10 (spin) | 600 | Ag1Zn3As2O9 | 13.015 | 10 | −144.37585 | 0.076 | 0.0218 |
| VASP | r2scan+rvv10 (spin) | 600 | Ag1Zn3As2O9 | 13.026 | 10 | −144.37562 | −0.090 | 0.0188 |
| VASP | r2scan+rvv10 (spin) | 600 | Ag1Zn3As2O9 | 13.026 | 10 | −144.37562 | −0.087 | 0.0186 |
| VASP | r2scan+rvv10 (spin) | 600 | Ag1Zn3As2O9 | 13.012 | 10 | −144.37592 | 0.054 | 0.0126 |
| VASP | r2scan+rvv10 (spin) | 600 | Ag1Zn3As2O9 | 13.012 | 26 | −144.37829 | 0.031 | 0.0040 |
| VASP | r2scan+rvv10 | 600 | Ag2Zn3As2O9 | 12.549 | 10 | −163.92589 | 0.022 | 0.0089 |
| VASP | r2scan+rvv10 | 600 | Ag2Zn3As2O9 | 12.549 | 26 | −163.93170 | 0.047 | 0.0088 |
| VASP | r2scan+rvv10 (spin) | 600 | Ag2Zn3As2O9 | 12.565 | 10 | −163.92553 | −0.049 | 0.0273 |
| VASP | r2scan+rvv10 (spin) | 600 | Ag2Zn3As2O9 | 12.563 | 10 | −163.92544 | −0.020 | 0.0283 |
| VASP | r2scan+rvv10 | 600 | Ag2Zn3As2O9 | 12.565 | 26 | −163.93133 | −0.061 | 0.0263 |
| VASP | r2scan+rvv10 (spin) | 600 | Ag1Zn3As2O9 | 13.012 | 26 | −144.37828 | 0.234 | 0.0063 |
| VASP | r2scan+rvv10 (spin) | 500 | O8 | 12.975 | 12 | −45.84282 |  | 0.6843 |
| VASP | r2scan+rvv10 (spin) | 600 | O8 | 16.454 | 12 | −46.56325 | 0.070 | 0.0352 |
| VASP | r2scan+rvv10 (spin) | 600 | O8 | 16.393 | 9 | −46.56359 | 0.007 | 0.0042 |
| VASP | r2scan+rvv10 | 500 | O8 | 16.393 | 9 | −40.87265 |  | 0.2181 |
| VASP | r2scan+rvv10 (spin) | 500 | O8 | 16.393 | 9 | −46.54343 |  | 0.1065 |
| VASP | r2scan+rvv10 (spin) | 500 | O8 | 16.393 | 9 | −46.54144 |  | 0.0978 |
| VASP | r2scan+rvv10 (spin) | 500 | O16 | 16.393 | 9 | −93.06973 |  | 0.0946 |
| VASP | r2scan+rvv10 (spin) | 500 | O16 | 16.393 | 10 | −93.08538 |  | 0.0902 |
| VASP | r2scan+rvv10 (spin) | 600 | O8 | 16.393 | 26 | −46.56325 | −0.108 | 0.0045 |
| VASP | r2scan+rvv10 (spin) | 500 | O8 | 12.975 | 24 | −45.84319 |  | 0.6848 |
| VASP | r2scan+rvv10 (spin) | 500 | O8 | 12.975 | 24 | −46.15198 |  | 0.6853 |
| VASP | r2scan+rvv10 (spin) | 500 | O16 | 12.975 | 22 | −92.15458 |  | 0.7489 |
| VASP | r2scan+rvv10 (spin) | 500 | Ag6As2O8 | 14.515 | 4 | −199.39619 |  | 0.0797 |
| VASP | r2scan+rvv10 | 600 | Ag6As2O8 | 14.196 | 4 | −199.52522 | 0.134 | 0.0047 |
| VASP | r2scan+rvv10 | 600 | Ag6As2O8 | 14.210 | 6 | −199.52574 | 0.003 | 0.0017 |
| VASP | r2scan+rvv10 (spin) | 500 | Ag6As2O8 | 14.210 | 8 | −199.41858 |  | 0.0093 |
| VASP | r2scan+rvv10 | 500 | Ag6As2O8 | 14.210 | 8 | −199.41859 |  | 0.0124 |
| VASP | r2scan+rvv10 (spin) | 500 | Ag6As2O8 | 14.210 | 12 | −199.41859 |  | 0.0127 |
| VASP | r2scan+rvv10 (spin) | 500 | Ag12As4O16 | 14.210 | 6 | −398.84770 |  | 0.0114 |
| VASP | r2scan+rvv10 | 600 | Ag6As2O8 | 14.210 | 19 | −199.52920 | −0.017 | 0.0197 |
| VASP | r2scan+rvv10 (spin) | 500 | Zn14As4O24 | 10.657 | 6 | −382.31754 |  | 0.1381 |
| VASP | r2scan+rvv10 | 600 | Zn14As4O24 | 10.598 | 4 | −382.26861 | 0.035 | 0.0148 |
| VASP | r2scan+rvv10 | 600 | Zn14As4O24 | 10.598 | 15 | −382.29069 | −0.012 | 0.0135 |
| VASP | r2scan+rvv10 (spin) | 500 | Zn12As8O32 | 12.396 | 6 | −481.56793 |  | 0.1801 |
| VASP | r2scan+rvv10 | 600 | Zn12As8O32 | 12.153 | 4 | −481.65934 | 0.013 | 0.0164 |
| VASP | r2scan+rvv10 | 600 | Zn12As8O32 | 12.153 | 14 | −481.66841 | 0.003 | 0.0172 |
| VASP | r2scan+rvv10 (spin) | 500 | Ag4As2O8 | 13.690 | 8 | −161.07445 |  | 0.0963 |
| VASP | r2scan+rvv10 (spin) | 600 | Ag4As2O8 | 13.191 | 12 | −161.23318 | 0.057 | 0.0116 |
| VASP | r2scan+rvv10 | 500 | Ag4As2O8 | 13.191 | 24 | −161.04815 |  | 0.1338 |
| VASP | r2scan+rvv10 (spin) | 500 | Ag4As2O8 | 13.191 | 24 | −161.16409 |  | 0.0135 |
| VASP | r2scan+rvv10 (spin) | 500 | Ag4As2O8 | 13.191 | 24 | −161.13302 |  | 0.0438 |
| VASP | r2scan+rvv10 (spin) | 500 | Ag4As2O8 | 13.191 | 24 | −161.05106 |  | 0.1012 |
| VASP | r2scan+rvv10 (spin) | 500 | Ag4As2O8 | 13.191 | 24 | −161.05558 |  | 0.0791 |
| VASP | r2scan+rvv10 (spin) | 600 | Ag4As2O8 | 13.191 | 51 | −161.22550 | 0.002 | 0.0099 |
| VASP | r2scan+rvv10 (spin) | 500 | Zn16As8O36 | 12.069 | 5 | −552.01612 |  | 0.4386 |
| VASP | r2scan+rvv10 | 600 | Zn16As8O36 | 11.806 | 4 | −552.16729 | −0.113 | 0.0304 |
| VASP | r2scan+rvv10 | 600 | Zn16As8O36 | 11.806 | 14 | −552.17937 | −0.109 | 0.0305 |
